# Powder patterns and thermal motion: CsZnCuF4, polymorph S32

DFT here is VASP in r²SCAN+rVV10.

The nominal charges in CsZnCuF4 are Cs +1, Zn +2, Cu +1 and F -1.

Conventional cell of polymorph S32 at 300 K, from DFT's static cell and the learned potential's expansion by zero-point and thermal motion together
| Space group | a (Å) | b | c | α (°) | β | γ |
| --- | --- | --- | --- | --- | --- | --- |
| P1 | 6.251 | 7.309 | 20.340 | 93.2 | 90.2 | 90.8 |

Its highest X-ray peaks from 2θ = 3.1° to 70°, simulated for a wavelength of 1.5406 Å and lines 0.12° wide, each given by the reflection that adds the most at its top
| h k l | d (Å) | 2θ (°) | Peak's height (highest = 100) |
| --- | --- | --- | --- |
| 0 1 −6 | 3.139 | 28.41 | 100 |
| 1 2 −2 | 3.036 | 29.39 | 63 |
| 0 1 6 | 3.006 | 29.69 | 60 |
| 1 0 −6 | 2.981 | 29.95 | 75 |
| −2 1 2 | 2.764 | 32.37 | 83 |
| 2 1 2 | 2.733 | 32.74 | 74 |

Mean square displacements in S32 at 300 K, in the learned potential (Å²)
| F | Cu | Zn | Cs |
| --- | --- | --- | --- |
| 0.0245 | 0.0236 | 0.0132 | 0.0239 |

Limits and warnings
Texture, absorption, anomalous scattering and diffuse scattering are left out.
The peaks' angles have no error bar, since the learned potential's relaxed structure is too far from DFT's for their lines to be compared.
For these phonons DFT's structure of S32 was relaxed afresh in the learned potential, which changed it by 3.3% in volume and up to 1.06 Å in an atom's place. Only the thermal motion and expansion come from the result, which can differ from the search's structure too.
With the force constants interpolated between the supercell's own wave vectors, S32 has imaginary modes down to 0.13i THz, which are left out of any sum that meets them. At q = (0, −1/6, −1/6) in the conventional cell's reciprocal axes, interpolation gives 0.13i THz, and a supercell that holds that wave vector gives 0.22 THz. So that mode is an artefact of the interpolation.
In S32 57% of the rms force at 600 K isn't harmonic, so its values at that temperature and above are rough.
For Cs in S32 44% of the rms force isn't harmonic at 300 K, so that element's motion is rough from there.
No separate long-range electric term is added to the phonons, so the splitting of longitudinal from transverse optical modes is missing at Γ and rough near it.
